# Optical properties: RbCu2BO3, polymorph S1

The nominal charges in RbCu2BO3 are Rb +1, Cu +1, B +3 and O -2.

Optical properties of RbCu2BO3 in polymorph S1
Structure: S1 (Cmce), 28 atoms
Method: independent electrons in r²SCAN+rVV10, shifted by 1.21 eV to HSE06's gap
Left out: excitons, local fields (not in the ±; a field response has them), transitions that need a phonon, spin–orbit coupling in the spectrum, bands over 24 eV up


VASP, static dielectric tensor before the shift
     E(ev)        X           Y           Z          XY          YZ          ZX
    0.000000    3.061973    3.699893    3.309760    0.000000    0.000000    0.000000

VASP, HSE06's levels at the band edges (eV)
 k-point     9 :       0.5000    0.5000    0.0000
  band No.  band energies     occupation
    103       0.5176      2.00000
    104       0.9325      2.00000
    105       4.6215      0.00000
    106       5.0352      0.00000
 k-point     1 :       0.0000    0.0000    0.0000
  band No.  band energies     occupation
    103       0.3691      2.00000
    104       0.8753      2.00000
    105       4.1625      0.00000
    106       4.8749      0.00000

Direct transitions in r²SCAN+rVV10, with oscillator strengths f along x, y, z
lowest: 2.064 eV at Γ, (Cu d 70%, O p 16% and Cu s 13%) → (Cu d 60% and O s 13%), f = 0.0000, 0.0000, 0.0000
lowest with f ≥ 0.05: 2.844 eV at (0.5, 0.5, 0), (Cu d 69%, O p 17% and Cu s 13%) → (Cu d 37%, Cu s 14%, Cu p 14%, O s 12% and O p 11%), f = 0.0000, 0.4346, 0.0000

First and highest prominent peaks of the mean ε₂ below 13 eV
5.86 eV: 3.17, Cu d → Cu d 21% and Cu d → Cu p 18%
9.00 eV: 2.03, O p → Cu d 14% and O p → O p 10%
11.54 eV: 1.62, Cu d → Rb d 13% and O p → O p 11%

Colour of daylight after 10 µm (CIELAB)
after the shift: L* 100, a* 0, b* 0
with no shift: L* 93, a* -7, b* 102

Values (± is the change between k-meshes, and at least the last digit)
Gap in r²SCAN+rVV10 (eV): 2.02
Gap in HSE06 (eV): 3.23 ± 0.01
Least direct gap after the shift (eV): 3.27 ± 0.01
Mean electronic permittivity after the shift: 3.00 ± 0.01
Most that the missing bands could add to it, by the sum rule: 0.54
Mean permittivity with no shift: 3.36
Mean index at 589 nm: 1.782 ± 0.002
Birefringence at 589 nm without local fields: 0.166 ± 0.002
Abbe number: 20 ± 1
Energy at which absorption first reaches 1 per µm (eV): 4.02 ± 0.05
Absorption 0.5 eV above the least direct gap (1/µm): 0.2 ± 0.1
Exciton's radius in the hydrogen model (Å): 2.5 (under the model's least radius, 8; binding: no value)
Ideal solar efficiency of a 500 nm film (%): 0.2 ± 0.1
Solar limit of a perfect absorber with the same gap (%): 2.7 ± 0.1



Wall time and hardware
Rough PBE steps, only to start the orbitals (for the spectrum; the 2 starts that it took to settle the electrons), in VASP at 600 eV, 28 atoms of S1 (Cmce), 8 k-points, 135 bands: 180 s on 60 CPU cores (Intel(R) Xeon(R) Processor)
r²SCAN+rVV10, self-consistent (for the spectrum; the 2 passes that it took to settle the electrons), in VASP at 600 eV, 28 atoms of S1 (Cmce), 8 k-points, 135 bands: 469 s on 60 CPU cores (Intel(R) Xeon(R) Processor)
r²SCAN+rVV10, dielectric function at the held density (for the spectrum), in VASP at 600 eV, 28 atoms of S1 (Cmce), 14 k-points, 250 bands: 166 s on 60 CPU cores (Intel(R) Xeon(R) Processor)
r²SCAN+rVV10, dielectric function at the held density (for the spectrum), in VASP at 600 eV, 28 atoms of S1 (Cmce), 18 k-points, 255 bands: 233 s on 60 CPU cores (Intel(R) Xeon(R) Processor)
r²SCAN+rVV10, dipoles at single k-points at the held density (for the spectrum), in VASP at 600 eV, 28 atoms of S1 (Cmce), 2 k-points, 180 bands: 75 s on 60 CPU cores (Intel(R) Xeon(R) Processor)
Rough PBE steps, only to start the orbitals (for HSE06's gap; the 2 starts that it took to settle the electrons), in VASP at 500 eV, 28 atoms of S1 (Cmce), 8 k-points, 132 bands: 53 s on 60 CPU cores (Intel(R) Xeon(R) Processor)
r²SCAN, self-consistent (for HSE06's gap; the 2 passes that it took to settle the electrons), in VASP at 500 eV, 28 atoms of S1 (Cmce), 8 k-points, 132 bands: 178 s on 60 CPU cores (Intel(R) Xeon(R) Processor)
r²SCAN, continued with the band edges' points (for HSE06's gap), in VASP at 500 eV, 28 atoms of S1 (Cmce), 9 k-points, 132 bands: 63 s on 60 CPU cores (Intel(R) Xeon(R) Processor)
HSE06, self-consistent from converged r²SCAN orbitals (for HSE06's gap), in VASP at 500 eV, 28 atoms of S1 (Cmce), 9 k-points, 120 bands: 1030 s on 60 CPU cores (Intel(R) Xeon(R) Processor)
Rough PBE steps, only to start the orbitals (for the error bar of HSE06's gap), in VASP at 500 eV, 28 atoms of S1 (Cmce), 3 k-points, 135 bands: 20 s on 60 CPU cores (Intel(R) Xeon(R) Processor)
r²SCAN, self-consistent (for the error bar of HSE06's gap), in VASP at 500 eV, 28 atoms of S1 (Cmce), 3 k-points, 135 bands: 62 s on 60 CPU cores (Intel(R) Xeon(R) Processor)
r²SCAN, continued with the band edges' points (for the error bar of HSE06's gap), in VASP at 500 eV, 28 atoms of S1 (Cmce), 3 k-points, 130 bands: 33 s on 60 CPU cores (Intel(R) Xeon(R) Processor)
HSE06, self-consistent from converged r²SCAN orbitals (for the error bar of HSE06's gap), in VASP at 500 eV, 28 atoms of S1 (Cmce), 3 k-points, 120 bands: 128 s on 60 CPU cores (Intel(R) Xeon(R) Processor)

Further known sources of error: the limited number of empty bands.
